# The study of self-trapping for S479: CsPoF3

Its other runs
| Program | Run | Functional | Cutoff or basis | Atoms | k-mesh | Energy (eV) | Levels round the gap (eV) |
| --- | --- | --- | --- | --- | --- | --- | --- |
| VASP | supercell | pbesol | 300 eV | 80 | one point | −337.84596 | 1.213 1.255 3.624 3.702 |
| VASP | supercell | r2scan+rvv10 | 420 eV | 80 | one point | −1660.16406 | 0.858 0.868 3.714 3.773 |
| VASP | supercell distorted for a carrier | pbesol | 300 eV | 80 | one point | −336.98262 | 1.593 2.746 3.521 3.674 |
| VASP | supercell distorted for a carrier | pbesol | 300 eV | 80 | one point | −336.97939 | 1.615 2.749 3.501 3.657 |
| VASP | supercell distorted for a carrier | pbesol | 300 eV | 80 | one point | −337.02557 | 1.610 2.699 3.499 3.655 |
| VASP | supercell distorted for a carrier | pbesol | 300 eV | 80 | one point | −336.99770 | 1.619 2.734 3.496 3.655 |
| VASP | supercell distorted for a carrier | pbesol | 300 eV | 80 | one point | −336.07640 | 1.552 2.377 3.549 3.622 |
| VASP | supercell distorted for a carrier | pbesol | 300 eV | 80 | one point | −336.96051 | 1.641 2.764 3.483 3.643 |
| VASP | supercell distorted for a carrier | r2scan+rvv10 | 420 eV | 80 | one point | −1659.18273 | 1.243 2.476 3.607 3.719 |
| VASP | supercell | pbesol | 300 eV | 80 | one point | −337.84181 | 1.242 1.277 3.619 3.712 |
| VASP | supercell distorted for a carrier | pbesol | 300 eV | 80 | one point | −337.22879 | 2.074 2.222 3.494 3.654 |
| VASP | supercell distorted for a carrier | pbesol | 300 eV | 80 | one point | −336.95356 | 1.741 2.731 3.491 3.649 |
| VASP | supercell distorted for a carrier | r2scan+rvv10 | 420 eV | 80 | one point | −1659.12188 | 1.340 2.491 3.591 3.707 |
